# A shear to the peak of the stress for F1-1: Mg5Zn4O2F14

Its self-consistent runs. A gap that is reported also takes in k-points off these meshes
| Program | Functional | Cutoff (eV) | Cell | Å³/atom | k-points | Energy (eV) | Band edges on its mesh (eV) | Pressure (GPa) | Largest force (eV/Å) |
| --- | --- | --- | --- | --- | --- | --- | --- | --- | --- |
| Our DFT code | r2scan+rvv10 | 500 | Mg5Zn4O2F14 | 11.143 | 26 | −35429.71981 | 4.7966 7.3659 | 0.363 | 0.0016 |
| Our DFT code | r2scan+rvv10 | 500 | Mg5Zn4O2F14 | 11.255 | 26 | −35429.71122 | 4.6494 7.2291 | −0.749 | 0.0004 |
| Our DFT code | r2scan+rvv10 | 500 | Mg5Zn4O2F14 | 11.255 | 26 | −35429.71419 | 4.6841 7.2305 | −0.575 | 0.0012 |
| Our DFT code | r2scan+rvv10 | 500 | Mg5Zn4O2F14 | 11.255 | 26 | −35429.71216 | 4.6708 7.2008 | −0.673 | 0.0014 |
| Our DFT code | r2scan+rvv10 | 500 | Mg5Zn4O2F14 | 11.143 | 26 | −35429.71625 | 4.7955 7.3657 | 0.360 | 0.0016 |
| Our DFT code | r2scan+rvv10 | 500 | Mg5Zn4O2F14 | 11.143 | 26 | −35429.71650 | 4.8051 7.3734 | 0.369 | 0.0008 |
| Our DFT code | r2scan+rvv10 | 500 | Mg5Zn4O2F14 | 11.182 | 26 | −35429.72098 | 4.7502 7.3163 | −0.006 | 0.0015 |
| Our DFT code | r2scan+rvv10 | 500 | Mg5Zn4O2F14 | 11.181 | 26 | −35429.72098 | 4.7513 7.3176 | 0.002 | 0.0014 |
| Our DFT code | r2scan+rvv10 | 500 | Mg5Zn4O2F14 | 11.295 | 26 | −35429.62947 | 4.6015 7.1823 | −1.098 | 0.0013 |
| Our DFT code | r2scan+rvv10 | 500 | Mg5Zn4O2F14 | 11.198 | 26 | −35429.63939 | 4.7242 7.3106 | −0.157 | 0.0018 |
| Our DFT code | r2scan+rvv10 | 500 | Mg5Zn4O2F14 | 11.183 | 26 | −35429.64037 | 4.7370 7.3271 | −0.036 | 0.0013 |
| Our DFT code | r2scan+rvv10 | 500 | Mg5Zn4O2F14 | 11.179 | 26 | −35429.64050 | 4.7400 7.3321 | 0.002 | 0.0009 |
| Our DFT code | r2scan+rvv10 | 500 | Mg5Zn4O2F14 | 11.175 | 26 | −35429.38427 | 4.6960 7.3649 | −0.072 | 0.0010 |
| Our DFT code | r2scan+rvv10 | 500 | Mg5Zn4O2F14 | 11.172 | 26 | −35429.38410 | 4.7055 7.3777 | −0.007 | 0.0019 |
| Our DFT code | r2scan+rvv10 | 500 | Mg5Zn4O2F14 | 11.165 | 26 | −35428.96070 | 4.6502 7.4235 | −0.080 | 0.0070 |
| Our DFT code | r2scan+rvv10 | 500 | Mg5Zn4O2F14 | 11.159 | 26 | −35428.95825 | 4.6597 7.4397 | −0.016 | 0.0096 |
| Our DFT code | r2scan+rvv10 | 500 | Mg5Zn4O2F14 | 11.144 | 26 | −35428.36486 | 4.6239 7.4707 | −0.084 | 0.0098 |
| Our DFT code | r2scan+rvv10 | 500 | Mg5Zn4O2F14 | 11.136 | 26 | −35428.36013 | 4.6280 7.4713 | 0.007 | 0.0049 |
| Our DFT code | r2scan+rvv10 | 500 | Mg5Zn4O2F14 | 11.111 | 26 | −35429.27500 | 4.8290 7.5007 | 0.790 | 0.0090 |
| Our DFT code | r2scan+rvv10 | 500 | Mg5Zn4O2F14 | 11.177 | 26 | −35429.44334 | 4.7135 7.3715 | −0.032 | 0.0070 |
| Our DFT code | r2scan+rvv10 | 500 | Mg5Zn4O2F14 | 11.174 | 26 | −35429.44463 | 4.7133 7.3683 | 0.003 | 0.0039 |
| Our DFT code | r2scan+rvv10 | 500 | Mg5Zn4O2F14 | 11.148 | 26 | −35428.68042 | 4.6416 7.4644 | −0.005 | 0.0055 |
| Our DFT code | r2scan+rvv10 | 500 | Mg5Zn4O2F14 | 11.124 | 26 | −35427.99942 | 4.6387 7.4641 | 0.004 | 0.0083 |
| Our DFT code | r2scan+rvv10 | 500 | Mg5Zn4O2F14 | 11.125 | 26 | −35427.99696 | 4.6300 7.4553 | 0.014 | 0.0039 |
| Our DFT code | r2scan+rvv10 | 500 | Mg5Zn4O2F14 | 11.131 | 26 | −35428.18335 | 4.6196 7.4650 | 0.007 | 0.0098 |
| Our DFT code | r2scan+rvv10 | 500 | Mg5Zn4O2F14 | 11.119 | 26 | −35429.35774 | 4.8350 7.4614 | 0.794 | 0.0027 |
| Our DFT code | r2scan+rvv10 | 500 | Mg5Zn4O2F14 | 11.177 | 26 | −35429.51578 | 4.7200 7.3445 | −0.006 | 0.0103 |
| Our DFT code | r2scan+rvv10 | 500 | Mg5Zn4O2F14 | 11.175 | 26 | −35429.51764 | 4.7225 7.3527 | 0.009 | 0.0048 |
